# Phonons of Cs2KTlF6 in DFT: Cs5K5Rb6Tl5Au6Cl18F9

Calculated with VASP (r²SCAN+rVV10) and phonopy.

## The displacements

| Run | Atom | Displacement (Å) | Energy above the undisplaced cell (meV) | Restoring force over displacement (eV/Å²) | Electronic steps |
| --- | --- | --- | --- | --- | --- |
| 1 | F 1 | 0.0173 0.0033 0.0095 | 0.92 | 2.812 | 11 |
| 2 | F 1 | 0.0173 −0.0033 −0.0095 | 1.90 | 7.573 | 11 |
| 3 | F 1 | −0.0058 0.0167 −0.0094 | 1.05 | 3.244 | 11 |
| 4 | F 7 | 0.0173 0.0033 0.0095 | 0.81 | 2.703 | 10 |
| 5 | F 7 | 0.0173 −0.0033 −0.0095 | 1.01 | 3.064 | 10 |
| 6 | F 7 | −0.0058 0.0167 −0.0094 | 0.82 | 2.576 | 11 |
| 7 | F 19 | 0.0173 0.0033 0.0095 | 2.02 | 7.954 | 11 |
| 8 | F 19 | 0.0173 −0.0033 −0.0095 | 1.00 | 3.027 | 10 |
| 9 | F 19 | −0.0058 0.0167 −0.0094 | 1.75 | 7.796 | 10 |
| 10 | K 37 | 0.0173 0.0033 0.0095 | 1.24 | 4.620 | 10 |
| 11 | K 37 | 0.0173 −0.0033 −0.0095 | 1.25 | 4.712 | 10 |
| 12 | K 37 | −0.0058 0.0167 −0.0094 | 1.27 | 4.768 | 10 |
| 13 | Cs 43 | 0.0173 0.0033 0.0095 | 0.62 | 1.634 | 10 |
| 14 | Cs 43 | 0.0173 −0.0033 −0.0095 | 0.63 | 1.657 | 10 |
| 15 | Cs 43 | −0.0058 0.0167 −0.0094 | 0.68 | 1.769 | 10 |
| 16 | Tl 55 | 0.0173 0.0033 0.0095 | 4.28 | 19.842 | 10 |
| 17 | Tl 55 | 0.0173 −0.0033 −0.0095 | 4.30 | 19.965 | 11 |
| 18 | Tl 55 | −0.0058 0.0167 −0.0094 | 4.32 | 20.047 | 10 |
| 19 | F 1 | −0.0173 −0.0033 −0.0095 | 0.83 | 2.799 | 10 |
| 20 | F 1 | −0.0173 0.0033 0.0095 | 1.70 | 7.280 | 10 |
| 21 | F 1 | 0.0058 −0.0167 0.0094 | 0.85 | 3.102 | 10 |
| 22 | F 7 | −0.0173 −0.0033 −0.0095 | 0.91 | 2.780 | 11 |
| 23 | F 7 | −0.0173 0.0033 0.0095 | 0.84 | 3.042 | 11 |
| 24 | F 7 | 0.0058 −0.0167 0.0094 | 0.82 | 2.460 | 10 |
| 25 | F 19 | −0.0173 −0.0033 −0.0095 | 1.73 | 7.692 | 10 |
| 26 | F 19 | −0.0173 0.0033 0.0095 | 0.85 | 2.988 | 10 |
| 27 | F 19 | 0.0058 −0.0167 0.0094 | 2.07 | 8.168 | 12 |
| 28 | Cs 43 | −0.0173 −0.0033 −0.0095 | 0.66 | 1.651 | 10 |
| 29 | Cs 43 | −0.0173 0.0033 0.0095 | 0.65 | 1.620 | 11 |
| 30 | Cs 43 | 0.0058 −0.0167 0.0094 | 0.65 | 1.761 | 10 |
| 31 | K 37 | −0.0173 −0.0033 −0.0095 | 1.24 | 4.638 | 11 |
| 32 | K 37 | −0.0173 0.0033 0.0095 | 1.26 | 4.711 | 10 |
| 33 | K 37 | 0.0058 −0.0167 0.0094 | 1.26 | 4.774 | 11 |
| 34 | Tl 55 | −0.0173 −0.0033 −0.0095 | 4.28 | 19.874 | 11 |
| 35 | Tl 55 | −0.0173 0.0033 0.0095 | 4.30 | 19.991 | 10 |
| 36 | Tl 55 | 0.0058 −0.0167 0.0094 | 4.32 | 20.060 | 10 |

## The run that the report quotes

```
DAV:   4    -0.944200102710E+03    0.29958E-02   -0.15590E-02  1024   0.648E-01    0.997E-01
DAV:   5    -0.944197763077E+03    0.23396E-02   -0.20107E-02  1032   0.509E-01    0.439E-01
DAV:   6    -0.944197936943E+03   -0.17387E-03   -0.21120E-03  1040   0.173E-01    0.272E-01
DAV:   7    -0.944197886046E+03    0.50897E-04   -0.47361E-04  1120   0.117E-01    0.472E-02
DAV:   8    -0.944197907022E+03   -0.20976E-04   -0.78760E-05  1072   0.424E-02    0.607E-02
DAV:   9    -0.944197898953E+03    0.80691E-05   -0.42493E-06   512   0.150E-02    0.254E-02
DAV:  10    -0.944197897335E+03    0.16181E-05   -0.15371E-05   704   0.157E-02
   1 F= -.94419790E+03 E0= -.94419790E+03  d E =-.963683E-34
```

```
  FREE ENERGIE OF THE ION-ELECTRON SYSTEM (eV)
  ---------------------------------------------------
  free  energy   TOTEN  =      -944.19789733 eV

  energy  without entropy=     -944.19789733  energy(sigma->0) =     -944.19789733
 POSITION                                       TOTAL-FORCE (eV/Angst)
 -----------------------------------------------------------------------------------
      6.69883      1.78864      1.15841        -0.000100     -0.003153      0.003514
     13.25920      1.79436      1.16063        -0.003553     -0.005162     -0.001337
      9.99194     -0.07071     -4.23888        -0.097825     -0.060924      0.073118
      0.11420      5.62877     -4.23974        -0.006885     -0.004392      0.004209
      6.67456      5.63449     -4.23752        -0.001233     -0.004844      0.000680
     13.23493      5.64021     -4.23530        -0.005893     -0.003288      0.003656
      8.11188      4.48722      1.42974        -0.000756      0.004972      0.007629
      4.84461      2.62214     -3.96978         0.002302      0.001950     -0.000338
     11.40498      2.62787     -3.96756        -0.015287      0.059897      0.057957
      1.52724      8.32735     -3.96842        -0.001378      0.002058      0.006082
      8.08761      8.33307     -3.96620        -0.001615      0.002529      0.003262
     14.64798      8.33880     -3.96397        -0.000853      0.007701      0.006224
     14.81222      1.24088     -1.41949         0.002287     -0.002982     -0.002608
      1.69149      1.22943     -1.42393        -0.013165      0.048913      0.045440
      8.25186      1.23516     -1.42171         0.005647     -0.006003     -0.010802
      8.22759      5.08101     -6.81765         0.001641     -0.006095     -0.004324
      4.93448      6.94036     -1.42035         0.002506     -0.000418     -0.004329
     11.49485      6.94608     -1.41813         0.001760     -0.005573     -0.007276
      9.90669      1.94997     -6.54648        -0.066283      0.035508     -0.033829
      6.61359      3.80932     -1.14919         0.000551      0.003218     -0.004375
     13.17395      3.81505     -1.14697        -0.007016      0.003319     -0.006131
     13.14969      7.66090     -6.54290        -0.004893      0.004613     -0.002957
      9.85658      9.52025     -1.14561        -0.005406      0.000707     -0.003244
      6.58932      7.65518     -6.54512        -0.006474      0.005760     -0.006782
      3.18978      1.90733      1.15499        -0.053137      0.026451     -0.023078
      9.75015      1.91305      1.15722         0.004163     -0.004116      0.001944
      6.48289      0.04798     -4.24230         0.012215     -0.004326      0.003591
      6.43277      7.61826      1.15858         0.006892     -0.003019      0.005040
      3.16551      5.75318     -4.24094         0.004968     -0.001829      0.001478
      9.72588      5.75891     -4.23872         0.006343     -0.006979      0.004792
     16.22527      3.93946     -1.14816         0.008780      0.004653     -0.001482
      3.10453      3.92801     -1.15261        -0.082411     -0.046294      0.062344
      9.66490      3.93374     -1.15039         0.005157      0.002556     -0.006377
      9.64064      7.77959     -6.54632         0.002169      0.003544     -0.000938
      6.34753      9.63894     -1.14902         0.002982      0.004476     -0.001484
      3.08027      7.77387     -6.54854         0.007697      0.003062     -0.004482
      4.91381      0.93540      2.70087        -0.003049      0.001803     -0.005098
     11.47418      0.94112      2.70309         0.001727      0.005157      0.003295
      8.20692     -0.92395     -2.69643        -0.008012     -0.004248      0.006722
     -1.67082      4.77553     -2.69729        -0.002947      0.001790     -0.004952
      4.88955      4.78125     -2.69506        -0.008003     -0.004200      0.006761
     11.44992      4.78698     -2.69284         0.001707      0.005235      0.003313
      4.88921      4.74970      1.35117        -0.004021     -0.006779     -0.007583
     11.44958      4.75543      1.35340         0.006141     -0.001159      0.009832
      8.18232      2.89035     -4.04612        -0.014242      0.009640      0.006358
     -1.69542      8.58983     -4.04698         0.007191     -0.001313     -0.003040
      4.86494      8.59556     -4.04476        -0.000559     -0.000261      0.001167
     11.42531      8.60128     -4.04254         0.000210      0.000573      0.001067
     18.03489      0.97840     -1.34092        -0.005410     -0.006817     -0.008483
      4.91416      0.96695     -1.34537        -0.015826      0.009293      0.005293
     11.47452      0.97267     -1.34315         0.004613     -0.001186      0.009165
     11.45026      4.81852     -6.73908         0.005723     -0.001355     -0.003826
      8.15715      6.67787     -1.34179        -0.001483      0.000453      0.000104
      4.88989      4.81280     -6.74130        -0.002178     -0.000297      0.000529
     11.45766      1.00509     -5.38381         0.345252     -0.064644     -0.190996
      8.18187      2.86119      0.00401        -0.005771      0.000955      0.003411
     14.74223      2.86691      0.00624        -0.006308      0.001201      0.003212
      4.86449      8.56639      0.00537         0.000357     -0.004654     -0.003519
      1.59723      6.70132     -5.39414         0.000511      0.002023      0.001402
      8.15760      6.70704     -5.39192         0.000479      0.002297      0.001078
 -----------------------------------------------------------------------------------
    total drift:                                0.000717      0.000355     -0.000367
```

## Frequencies at the wave vectors that the supercell holds, in THz

(−0.333, 0.000, 0.333): 0.66 1.09 1.26 1.36 1.44 1.47 1.71 1.82 1.88 2.06 2.30 2.48 2.97 3.15 3.38 4.21 4.27 4.42 4.53 4.96 5.08 5.33 6.14 6.39 10.66 11.18 12.52 12.63 13.31 14.35

(0.000, 0.500, 0.000): 0.74 1.03 1.07 1.26 1.41 1.53 1.54 1.81 2.14 2.27 2.40 2.53 2.56 3.26 3.49 4.30 4.41 4.42 4.53 4.88 5.01 5.16 5.92 6.11 10.68 10.72 12.46 12.50 13.77 14.43

(0.333, 0.500, −0.333): 1.07 1.21 1.30 1.39 1.55 1.60 1.71 1.78 1.91 1.97 2.30 2.36 3.11 3.15 3.24 4.18 4.30 4.46 4.52 4.96 5.09 5.22 6.25 6.29 10.65 11.18 12.57 12.62 13.30 14.35

Further known sources of error: the phonons' missing dipole–dipole term.
